# Powder patterns and thermal motion: CaAlSClO, polymorph S6

DFT here is VASP in r²SCAN+rVV10.

The nominal charges in CaAlSClO are Ca +2, Al +3, S -2, Cl -1 and O -2.

Conventional cell of polymorph S6 at 300 K, from DFT's static cell and the learned potential's expansion by zero-point and thermal motion together
| Space group | a (Å) | b | c | α (°) | β | γ |
| --- | --- | --- | --- | --- | --- | --- |
| P1 | 7.405 | 11.380 | 15.670 | 79.7 | 84.4 | 77.9 |

Its highest X-ray peaks from 2θ = 3.1° to 70°, simulated for a wavelength of 1.5406 Å and lines 0.12° wide, each given by the reflection that adds the most at its top, and how far the learned potential's own cell would shift that
| h k l | d (Å) | 2θ (°) | Peak's height (highest = 100) | Shift in 2θ (°) |
| --- | --- | --- | --- | --- |
| 0 0 1 | 15.389 | 5.74 | 100 | −0.02 |
| 0 3 3 | 3.238 | 27.52 | 30 | 0.02 |
| 2 1 −2 | 3.159 | 28.22 | 30 | −0.02 |
| 0 0 5 | 3.078 | 28.99 | 19 | −0.11 |
| 1 3 4 | 2.899 | 30.82 | 29 | 0.00 |
| 0 3 −6 | 1.956 | 46.37 | 18 | −0.19 |

Mean square displacements in S6 at 300 K, in the learned potential (Å²)
| O | Al | S | Cl | Ca |
| --- | --- | --- | --- | --- |
| 0.0079 | 0.0069 | 0.0125 | 0.0238 | 0.0163 |

Limits and warnings
Texture, absorption, anomalous scattering and diffuse scattering are left out.
For Cl in S6 48% of the rms force isn't harmonic at 600 K, so that element's motion is rough from there.
No separate long-range electric term is added to the phonons, so the splitting of longitudinal from transverse optical modes is missing at Γ and rough near it.
